# A swap for S18: KRbNb3TlO9

Its self-consistent runs, the preliminary ones and those for corrections included. Energies and band edges depend on the cutoff and k-points, and different programs and functionals share no zero. A gap that is reported also takes in k-points off these meshes
| Program | Functional | Cutoff (eV) | Cell | Å³/atom | k-points | Energy (eV) | Band edges on its mesh (eV) | Pressure (GPa) | Largest force (eV/Å) |
| --- | --- | --- | --- | --- | --- | --- | --- | --- | --- |
| Our DFT code | r2scan+rvv10 | 500 | Rb2K2Tl2Nb6O18 | 13.345 | 9 | −70180.74567 | 9.4161 11.1959 | −0.204 | 0.0811 |
| Our DFT code | r2scan+rvv10 | 500 | Rb2K2Tl2Nb6O18 | 13.323 | 9 | −70180.74677 | 9.4470 11.2020 | −0.000 | 0.0009 |
| Our DFT code | r2scan+rvv10 | 500 | Rb2K2Tl2Nb6O18 | 13.323 | 33 | −70180.74612 | 9.5667 11.2019 | 0.001 | 0.0020 |
| Our DFT code | r2scan+rvv10 | 500 | Tl8Rb8K8Nb24O72 | 13.323 | 3 | −280722.97150 | 9.4324 11.2053 | 0.006 | 0.0082 |
| Our DFT code | r2scan+rvv10 (spin) | 500 | Tl8Rb8K8Nb24O72 | 13.323 | 3 | −280722.97150 | 9.4324 11.2053 | 0.006 | 0.0082 |
| Our DFT code | r2scan+rvv10 | 500 | Tl8Rb8K8Nb24O72 | 13.323 | 3 | −280722.96774 | 9.4015 11.2039 | 0.007 | 0.0061 |
| Our DFT code | r2scan+rvv10 (spin) | 500 | Tl8Rb8K8Nb24O72 | 13.323 | 3 | −280722.96774 | 9.4015 11.2039 | 0.007 | 0.0058 |
| Our DFT code | r2scan+rvv10 (spin) | 500 | Tl8Rb8K8Nb24O72 | 13.323 | 3 | −280722.96774 | 9.4015 11.2039 | 0.006 | 0.0058 |
| Our DFT code | r2scan+rvv10 | 500 | Rb8Tl8K8Nb24O72 | 13.323 | 3 | −280722.96411 | 9.3898 11.2032 | 0.006 | 0.0077 |
| Our DFT code | r2scan+rvv10 (spin) | 500 | Rb8Tl8K8Nb24O72 | 13.323 | 3 | −280722.96411 | 9.3898 11.2032 | 0.006 | 0.0077 |
| Our DFT code | r2scan+rvv10 | 500 | Rb2K2Tl2Nb6O18 | 13.323 | 26 | −70180.74614 | 9.5667 11.2019 | 0.001 | 0.0021 |
| Our DFT code | r2scan+rvv10 | 500 | Rb2K2Tl2Nb6O18 | 13.323 | 9 | −70180.74677 | 9.4469 11.2020 |  |  |
| Our DFT code | r2scan+rvv10 | 500 | Rb2K2Tl2Nb6O18 | 13.323 | 9 | −70180.74709 | 9.4609 11.2020 | −0.001 | 0.0039 |
| Our DFT code | r2scan+rvv10 | 500 | Tl8Rb8K8Nb24O72 | 13.323 | 7 | −280722.96798 | 9.5559 11.2053 | 0.007 | 0.0089 |
| Our DFT code | r2scan+rvv10 | 500 | Tl8Rb8K8Nb24O72 | 13.323 | 7 | −280722.96435 | 9.5191 11.2038 | 0.007 | 0.0057 |
| Our DFT code | r2scan+rvv10 | 500 | Rb8Tl8K8Nb24O72 | 13.323 | 7 | −280722.96065 | 9.4993 11.2032 | 0.007 | 0.0079 |
| Our DFT code | r2scan+rvv10 | 500 | Rb8K8Tl8Nb24O72 | 13.323 | 3 | −280722.98786 | 9.4618 11.2055 | −0.004 | 0.0203 |
